# Tests for magnetic moments: LuGa2W3

LuGa2W3 is treated as an alloy, with no charges.

Our DFT code, spin-polarised r²SCAN, polymorph S2, seeded moments: parallel (some lines and columns)
Crystal: 24 atoms, lattice volume = 410.265 Å³
Starting moments: Σ|m| = 24 μB on 24 of 24 sites
SCF iter   1: F=-213790.211515 eV  dr2=3.05e2  M=2.979 μB ∫|m|=2.980 μB
SCF iter   2: F=-213994.044028 eV  dr2=8.63e1  M=1.996 μB ∫|m|=2.026 μB
SCF iter  12: F=-214070.145909 eV  dr2=2.99e-4  M=-0.010 μB ∫|m|=0.020 μB
SCF iter  22: F=-214070.146142 eV  dr2=3.15e-10  M=0.000 μB ∫|m|=0.000 μB
SCF converged after 22 iterations
Magnetization: 0.0000 μB (186.0000 up, 186.0000 down)
Absolute magnetization: 0.0002 μB (∫|ρ↑−ρ↓|, with the PAW one-centre terms)
E sigma→0 (E₀):  -214070.128528 eV

Our DFT code, spin-polarised r²SCAN, polymorph S2, seeded moments: opposed 1 (some lines and columns)
Crystal: 24 atoms, lattice volume = 410.265 Å³
Starting moments: Σ|m| = 24 μB on 24 of 24 sites
SCF iter   1: F=-213799.201761 eV  dr2=2.96e2  M=-0.010 μB ∫|m|=4.529 μB
SCF iter   2: F=-213993.443393 eV  dr2=8.68e1  M=-0.045 μB ∫|m|=3.718 μB
SCF iter  12: F=-214070.145867 eV  dr2=2.33e-4  M=0.001 μB ∫|m|=0.073 μB
SCF iter  23: F=-214070.146142 eV  dr2=2.65e-10  M=-0.000 μB ∫|m|=0.000 μB
SCF converged after 23 iterations
Magnetization: -0.0000 μB (186.0000 up, 186.0000 down)
Absolute magnetization: 0.0002 μB (∫|ρ↑−ρ↓|, with the PAW one-centre terms)
E sigma→0 (E₀):  -214070.128529 eV

Our DFT code, spin-polarised r²SCAN, polymorph S2, seeded moments: opposed 2 (some lines and columns)
Crystal: 24 atoms, lattice volume = 410.265 Å³
Starting moments: Σ|m| = 24 μB on 24 of 24 sites
SCF iter   1: F=-213797.594540 eV  dr2=2.97e2  M=-0.481 μB ∫|m|=4.339 μB
SCF iter   2: F=-214000.313786 eV  dr2=7.95e1  M=-0.350 μB ∫|m|=3.435 μB
SCF iter  12: F=-214070.145834 eV  dr2=2.06e-4  M=0.001 μB ∫|m|=0.043 μB
SCF iter  23: F=-214070.146142 eV  dr2=1.57e-10  M=0.000 μB ∫|m|=0.000 μB
SCF converged after 23 iterations
Magnetization: 0.0000 μB (186.0000 up, 186.0000 down)
Absolute magnetization: 0.0002 μB (∫|ρ↑−ρ↓|, with the PAW one-centre terms)
E sigma→0 (E₀):  -214070.128528 eV

Fixed total moments in r²SCAN, polymorph S2
M (μB a cell)  E (eV)         above M = 0 (meV a cell)
0.6            -214070.10946  19.07
1.2            -214070.04511  83.42
2.4            -214069.75681  371.72
4.8            -214068.5983   1530.23
9.6            -214065.35236  4776.17

Our DFT code, spin-polarised r²SCAN, polymorph S3, seeded moments: parallel (some lines and columns)
Crystal: 48 atoms, lattice volume = 817.829 Å³
Starting moments: Σ|m| = 48 μB on 48 of 48 sites
SCF iter   1: F=-427560.314672 eV  dr2=6.30e2  M=6.289 μB ∫|m|=6.291 μB
SCF iter   2: F=-427982.767017 eV  dr2=1.77e2  M=4.167 μB ∫|m|=4.244 μB
SCF iter  12: F=-428139.954789 eV  dr2=5.00e-4  M=0.001 μB ∫|m|=0.033 μB
SCF iter  22: F=-428139.955086 eV  dr2=9.73e-10  M=0.000 μB ∫|m|=0.000 μB
SCF converged after 22 iterations
Magnetization: 0.0000 μB (372.0000 up, 372.0000 down)
Absolute magnetization: 0.0001 μB (∫|ρ↑−ρ↓|, with the PAW one-centre terms)
E sigma→0 (E₀):  -428139.924504 eV

Our DFT code, spin-polarised r²SCAN, polymorph S3, seeded moments: opposed 1 (some lines and columns)
Crystal: 48 atoms, lattice volume = 817.829 Å³
Starting moments: Σ|m| = 48 μB on 48 of 48 sites
SCF iter   1: F=-427582.539812 eV  dr2=6.07e2  M=0.053 μB ∫|m|=8.962 μB
SCF iter   2: F=-427965.183364 eV  dr2=1.96e2  M=0.377 μB ∫|m|=7.606 μB
SCF iter  11: F=-428139.953187 eV  dr2=1.63e-3  M=-0.006 μB ∫|m|=0.059 μB
SCF iter  21: F=-428139.955086 eV  dr2=1.43e-9  M=0.000 μB ∫|m|=0.000 μB
SCF converged after 21 iterations
Magnetization: 0.0000 μB (372.0000 up, 372.0000 down)
Absolute magnetization: 0.0001 μB (∫|ρ↑−ρ↓|, with the PAW one-centre terms)
E sigma→0 (E₀):  -428139.924504 eV

Our DFT code, spin-polarised r²SCAN, polymorph S3, seeded moments: opposed 2 (some lines and columns)
Crystal: 48 atoms, lattice volume = 817.829 Å³
Starting moments: Σ|m| = 48 μB on 48 of 48 sites
SCF iter   1: F=-427581.374923 eV  dr2=6.09e2  M=-0.455 μB ∫|m|=8.543 μB
SCF iter   2: F=-427969.365298 eV  dr2=1.91e2  M=-0.532 μB ∫|m|=7.081 μB
SCF iter  11: F=-428139.952667 eV  dr2=1.87e-3  M=0.002 μB ∫|m|=0.202 μB
SCF iter  21: F=-428139.955086 eV  dr2=4.42e-9  M=-0.000 μB ∫|m|=0.000 μB
SCF converged after 21 iterations
Magnetization: -0.0001 μB (372.0000 up, 372.0000 down)
Absolute magnetization: 0.0005 μB (∫|ρ↑−ρ↓|, with the PAW one-centre terms)
E sigma→0 (E₀):  -428139.924504 eV

Fixed total moments in r²SCAN, polymorph S3
M (μB a cell)  E (eV)         above M = 0 (meV a cell)
1.2            -428139.88556  38.94
2.4            -428139.75094  173.56
4.8            -428139.16306  761.44
9.6            -428137.22769  2696.81
19.2           -428130.94967  8974.84

Our DFT code, spin-polarised r²SCAN, polymorph S4, seeded moments: parallel (some lines and columns)
Crystal: 48 atoms, lattice volume = 819.817 Å³
Starting moments: Σ|m| = 48 μB on 48 of 48 sites
SCF iter   1: F=-427564.831903 eV  dr2=6.26e2  M=5.244 μB ∫|m|=5.257 μB
SCF iter   2: F=-427992.983694 eV  dr2=1.67e2  M=3.374 μB ∫|m|=3.533 μB
SCF iter  11: F=-428139.988150 eV  dr2=7.99e-4  M=0.003 μB ∫|m|=0.033 μB
SCF iter  21: F=-428139.988547 eV  dr2=1.49e-9  M=0.000 μB ∫|m|=0.000 μB
SCF converged after 21 iterations
Magnetization: 0.0001 μB (372.0000 up, 372.0000 down)
Absolute magnetization: 0.0002 μB (∫|ρ↑−ρ↓|, with the PAW one-centre terms)
E sigma→0 (E₀):  -428139.956151 eV

Our DFT code, spin-polarised r²SCAN, polymorph S4, seeded moments: opposed 1 (some lines and columns)
Crystal: 48 atoms, lattice volume = 819.817 Å³
Starting moments: Σ|m| = 48 μB on 48 of 48 sites
SCF iter   1: F=-427582.936445 eV  dr2=6.07e2  M=0.011 μB ∫|m|=8.809 μB
SCF iter   2: F=-428001.783646 eV  dr2=1.57e2  M=-0.052 μB ∫|m|=7.341 μB
SCF iter  11: F=-428139.987817 eV  dr2=1.17e-3  M=0.003 μB ∫|m|=0.184 μB
SCF iter  20: F=-428139.988547 eV  dr2=9.19e-9  M=-0.000 μB ∫|m|=0.000 μB
SCF converged after 20 iterations
Magnetization: -0.0000 μB (372.0000 up, 372.0000 down)
Absolute magnetization: 0.0005 μB (∫|ρ↑−ρ↓|, with the PAW one-centre terms)
E sigma→0 (E₀):  -428139.956151 eV

Our DFT code, spin-polarised r²SCAN, polymorph S4, seeded moments: opposed 2 (some lines and columns)
Crystal: 48 atoms, lattice volume = 819.817 Å³
Starting moments: Σ|m| = 48 μB on 48 of 48 sites
SCF iter   1: F=-427580.998475 eV  dr2=6.09e2  M=-0.231 μB ∫|m|=8.287 μB
SCF iter   2: F=-428004.483878 eV  dr2=1.54e2  M=-0.232 μB ∫|m|=6.741 μB
SCF iter  11: F=-428139.988012 eV  dr2=1.45e-3  M=0.010 μB ∫|m|=0.124 μB
SCF iter  21: F=-428139.988547 eV  dr2=1.45e-9  M=0.000 μB ∫|m|=0.000 μB
SCF converged after 21 iterations
Magnetization: 0.0000 μB (372.0000 up, 372.0000 down)
Absolute magnetization: 0.0004 μB (∫|ρ↑−ρ↓|, with the PAW one-centre terms)
E sigma→0 (E₀):  -428139.956151 eV

Fixed total moments in r²SCAN, polymorph S4
M (μB a cell)  E (eV)         above M = 0 (meV a cell)
1.2            -428139.9204   35.76
2.4            -428139.78892  167.23
4.8            -428139.18922  766.93
9.6            -428137.16882  2787.33
19.2           -428130.90938  9046.77
